# A comparison of methods: MnSn4HN3 (part 2 of 2)

The nominal charges in MnSn4HN3 are Mn +2, Sn +2, H -1 and N -3.

VASP's OUTCAR for MnN, relaxed in r2SCAN+D4
  FREE ENERGIE OF THE ION-ELECTRON SYSTEM (eV)
  ---------------------------------------------------
  free  energy   TOTEN  =       -26.96074957 eV
  energy  without entropy=      -26.95611366  energy(sigma->0) =      -26.95843162
  Edisp (eV):   -0.23659
  in kB     -22.32752   -22.32752   -22.32752    -0.00000     0.00000     0.00000
  external pressure =      -22.33 kB  Pullay stress =        0.00 kB
 VOLUME and BASIS-vectors are now :
 -----------------------------------------------------------------------------
  energy-cutoff  :      600.00
  volume of cell :       18.32
      direct lattice vectors                 reciprocal lattice vectors
     0.000000000  2.092313631  2.092313631    -0.238969910  0.238969910  0.238969910
     2.092313631 -0.000000000  2.092313631     0.238969910 -0.238969910  0.238969910
     2.092313631  2.092313631 -0.000000000     0.238969910  0.238969910 -0.238969910
  length of vectors
     2.958978313  2.958978313  2.958978313     0.413908026  0.413908026  0.413908026

VASP's OUTCAR for MnN, relaxed in r2SCAN+rVV10
  FREE ENERGIE OF THE ION-ELECTRON SYSTEM (eV)
  ---------------------------------------------------
  free  energy   TOTEN  =       -26.25910211 eV
  energy  without entropy=      -26.25457405  energy(sigma->0) =      -26.25683808
  in kB     -22.34049   -22.34049   -22.34049     0.00000     0.00000     0.00000
  external pressure =      -22.34 kB  Pullay stress =        0.00 kB
 VOLUME and BASIS-vectors are now :
 -----------------------------------------------------------------------------
  energy-cutoff  :      600.00
  volume of cell :       18.31
      direct lattice vectors                 reciprocal lattice vectors
    -0.000000000  2.092078240  2.092078240    -0.238996798  0.238996798  0.238996798
     2.092078240 -0.000000000  2.092078240     0.238996798 -0.238996798  0.238996798
     2.092078240  2.092078240 -0.000000000     0.238996798  0.238996798 -0.238996798
  length of vectors
     2.958645421  2.958645421  2.958645421     0.413954596  0.413954596  0.413954596

VASP's OUTCAR for H3N, relaxed in r2SCAN+D3(BJ)
  FREE ENERGIE OF THE ION-ELECTRON SYSTEM (eV)
  ---------------------------------------------------
  free  energy   TOTEN  =       -83.99312188 eV
  energy  without entropy=      -83.99312188  energy(sigma->0) =      -83.99312188
 Edisp (eV)   -0.39066
  in kB      -5.82781    -5.82781    -5.82781     0.00000     0.00000     0.00000
  external pressure =       -5.83 kB  Pullay stress =        0.00 kB
 VOLUME and BASIS-vectors are now :
 -----------------------------------------------------------------------------
  energy-cutoff  :      600.00
  volume of cell :      117.10
      direct lattice vectors                 reciprocal lattice vectors
     4.892381206  0.000000000  0.000000000     0.204399444  0.000000000  0.000000000
     0.000000000  4.892381206  0.000000000     0.000000000  0.204399444  0.000000000
     0.000000000  0.000000000  4.892381206     0.000000000  0.000000000  0.204399444
  length of vectors
     4.892381206  4.892381206  4.892381206     0.204399444  0.204399444  0.204399444

VASP's OUTCAR for H3N, relaxed in r2SCAN+D4
  FREE ENERGIE OF THE ION-ELECTRON SYSTEM (eV)
  ---------------------------------------------------
  free  energy   TOTEN  =       -83.92379416 eV
  energy  without entropy=      -83.92379416  energy(sigma->0) =      -83.92379416
  Edisp (eV):   -0.31185
  in kB      -7.09548    -7.09548    -7.09548    -0.00000    -0.00000     0.00000
  external pressure =       -7.10 kB  Pullay stress =        0.00 kB
 VOLUME and BASIS-vectors are now :
 -----------------------------------------------------------------------------
  energy-cutoff  :      600.00
  volume of cell :      120.07
      direct lattice vectors                 reciprocal lattice vectors
     4.933395397  0.000000000  0.000000000     0.202700153  0.000000000  0.000000000
     0.000000000  4.933395397  0.000000000     0.000000000  0.202700153  0.000000000
     0.000000000  0.000000000  4.933395397     0.000000000  0.000000000  0.202700153
  length of vectors
     4.933395397  4.933395397  4.933395397     0.202700153  0.202700153  0.202700153

VASP's OUTCAR for H3N, relaxed in r2SCAN+rVV10
  FREE ENERGIE OF THE ION-ELECTRON SYSTEM (eV)
  ---------------------------------------------------
  free  energy   TOTEN  =       -82.60167581 eV
  energy  without entropy=      -82.60167581  energy(sigma->0) =      -82.60167581
  in kB      -6.20780    -6.20780    -6.20780     0.00000     0.00000     0.00000
  external pressure =       -6.21 kB  Pullay stress =        0.00 kB
 VOLUME and BASIS-vectors are now :
 -----------------------------------------------------------------------------
  energy-cutoff  :      600.00
  volume of cell :      116.10
      direct lattice vectors                 reciprocal lattice vectors
     4.878416723  0.000000000  0.000000000     0.204984538  0.000000000  0.000000000
     0.000000000  4.878416723  0.000000000     0.000000000  0.204984538  0.000000000
     0.000000000  0.000000000  4.878416723     0.000000000  0.000000000  0.204984538
  length of vectors
     4.878416723  4.878416723  4.878416723     0.204984538  0.204984538  0.204984538

VASP's OUTCAR for Sn, relaxed in r2SCAN+D3(BJ)
  FREE ENERGIE OF THE ION-ELECTRON SYSTEM (eV)
  ---------------------------------------------------
  free  energy   TOTEN  =       -49.79077825 eV
  energy  without entropy=      -49.79030686  energy(sigma->0) =      -49.79054256
 Edisp (eV)   -0.28553
  in kB      -1.48419    -1.48419    -1.48419     0.00000    -0.00000    -0.00000
  external pressure =       -1.48 kB  Pullay stress =        0.00 kB
 VOLUME and BASIS-vectors are now :
 -----------------------------------------------------------------------------
  energy-cutoff  :      600.00
  volume of cell :       70.04
      direct lattice vectors                 reciprocal lattice vectors
     0.000000000  3.271756305  3.271756305    -0.152823118  0.152823118  0.152823118
     3.271756305  0.000000000  3.271756305     0.152823118 -0.152823118  0.152823118
     3.271756305  3.271756305  0.000000000     0.152823118  0.152823118 -0.152823118
  length of vectors
     4.626962139  4.626962139  4.626962139     0.264697405  0.264697405  0.264697405

VASP's OUTCAR for Sn, relaxed in r2SCAN+D4
  FREE ENERGIE OF THE ION-ELECTRON SYSTEM (eV)
  ---------------------------------------------------
  free  energy   TOTEN  =       -49.72614074 eV
  energy  without entropy=      -49.72564932  energy(sigma->0) =      -49.72589503
  Edisp (eV):   -0.22002
  in kB      -1.50347    -1.50347    -1.50347    -0.00000     0.00000     0.00000
  external pressure =       -1.50 kB  Pullay stress =        0.00 kB
 VOLUME and BASIS-vectors are now :
 -----------------------------------------------------------------------------
  energy-cutoff  :      600.00
  volume of cell :       70.32
      direct lattice vectors                 reciprocal lattice vectors
     0.000000000  3.276007363  3.276007363    -0.152624810  0.152624810  0.152624810
     3.276007363  0.000000000  3.276007363     0.152624810 -0.152624810  0.152624810
     3.276007363  3.276007363  0.000000000     0.152624810  0.152624810 -0.152624810
  length of vectors
     4.632974043  4.632974043  4.632974043     0.264353925  0.264353925  0.264353925

VASP's OUTCAR for Sn, relaxed in r2SCAN+rVV10
  FREE ENERGIE OF THE ION-ELECTRON SYSTEM (eV)
  ---------------------------------------------------
  free  energy   TOTEN  =       -48.61024876 eV
  energy  without entropy=      -48.60972853  energy(sigma->0) =      -48.60998864
  in kB      -1.81024    -1.81024    -1.81024    -0.00000     0.00000     0.00000
  external pressure =       -1.81 kB  Pullay stress =        0.00 kB
 VOLUME and BASIS-vectors are now :
 -----------------------------------------------------------------------------
  energy-cutoff  :      600.00
  volume of cell :       69.97
      direct lattice vectors                 reciprocal lattice vectors
    -0.000000000  3.270529961  3.270529961    -0.152880422  0.152880422  0.152880422
     3.270529961 -0.000000000  3.270529961     0.152880422 -0.152880422  0.152880422
     3.270529961  3.270529961 -0.000000000     0.152880422  0.152880422 -0.152880422
  length of vectors
     4.625227826  4.625227826  4.625227826     0.264796658  0.264796658  0.264796658

VASP's OUTCAR for N, relaxed in r2SCAN+D3(BJ)
  FREE ENERGIE OF THE ION-ELECTRON SYSTEM (eV)
  ---------------------------------------------------
  free  energy   TOTEN  =       -73.94639245 eV
  energy  without entropy=      -73.94639245  energy(sigma->0) =      -73.94639245
 Edisp (eV)   -0.25072
  in kB      -2.04483    -2.04483    -2.04483    -0.00000     0.00000     0.00000
  external pressure =       -2.04 kB  Pullay stress =        0.00 kB
 VOLUME and BASIS-vectors are now :
 -----------------------------------------------------------------------------
  energy-cutoff  :      600.00
  volume of cell :      170.33
      direct lattice vectors                 reciprocal lattice vectors
     5.543224180  0.000000000  0.000000000     0.180400425  0.000000000  0.000000000
     0.000000000  5.543224180  0.000000000     0.000000000  0.180400425  0.000000000
     0.000000000  0.000000000  5.543224180     0.000000000  0.000000000  0.180400425
  length of vectors
     5.543224180  5.543224180  5.543224180     0.180400425  0.180400425  0.180400425

VASP's OUTCAR for N, relaxed in r2SCAN+D4
  FREE ENERGIE OF THE ION-ELECTRON SYSTEM (eV)
  ---------------------------------------------------
  free  energy   TOTEN  =       -73.90146644 eV
  energy  without entropy=      -73.90146644  energy(sigma->0) =      -73.90146644
  Edisp (eV):   -0.19979
  in kB      -2.00174    -2.00174    -2.00174     0.00000    -0.00000    -0.00000
  external pressure =       -2.00 kB  Pullay stress =        0.00 kB
 VOLUME and BASIS-vectors are now :
 -----------------------------------------------------------------------------
  energy-cutoff  :      600.00
  volume of cell :      174.25
      direct lattice vectors                 reciprocal lattice vectors
     5.585480389 -0.000000000  0.000000000     0.179035630  0.000000000  0.000000000
     0.000000000  5.585480389  0.000000000     0.000000000  0.179035630 -0.000000000
     0.000000000  0.000000000  5.585480389    -0.000000000  0.000000000  0.179035630
  length of vectors
     5.585480389  5.585480389  5.585480389     0.179035630  0.179035630  0.179035630

VASP's OUTCAR for N, relaxed in r2SCAN+rVV10
  FREE ENERGIE OF THE ION-ELECTRON SYSTEM (eV)
  ---------------------------------------------------
  free  energy   TOTEN  =       -72.20090465 eV
  energy  without entropy=      -72.20090465  energy(sigma->0) =      -72.20090465
  in kB      -2.33446    -2.33446    -2.33446     0.00000     0.00000     0.00000
  external pressure =       -2.33 kB  Pullay stress =        0.00 kB
 VOLUME and BASIS-vectors are now :
 -----------------------------------------------------------------------------
  energy-cutoff  :      600.00
  volume of cell :      164.67
      direct lattice vectors                 reciprocal lattice vectors
     5.481095711  0.000000000  0.000000000     0.182445272  0.000000000  0.000000000
     0.000000000  5.481095711  0.000000000     0.000000000  0.182445272  0.000000000
     0.000000000  0.000000000  5.481095711     0.000000000  0.000000000  0.182445272
  length of vectors
     5.481095711  5.481095711  5.481095711     0.182445272  0.182445272  0.182445272

VASP's OUTCAR for N2 gas, relaxed in r2SCAN+D3(BJ)
  FREE ENERGIE OF THE ION-ELECTRON SYSTEM (eV)
  ---------------------------------------------------
  free  energy   TOTEN  =       -18.40192709 eV
  energy  without entropy=      -18.40192709  energy(sigma->0) =      -18.40192709
 Edisp (eV)   -0.00288
  in kB      -0.05950    -0.05936    -0.06456    -0.00127    -0.00200    -0.00215
  external pressure =       -0.06 kB  Pullay stress =        0.00 kB
 VOLUME and BASIS-vectors are now :
 -----------------------------------------------------------------------------
  energy-cutoff  :      600.00
  volume of cell :     1698.20
      direct lattice vectors                 reciprocal lattice vectors
    11.613060000 -0.000000000 -0.000000000     0.086109949 -0.000000000 -0.000000000
     0.000000000 11.961520000  0.000000000     0.000000000  0.083601415 -0.000000000
     0.000000000  0.000000000 12.225180000     0.000000000 -0.000000000  0.081798387
  length of vectors
    11.613060000 11.961520000 12.225180000     0.086109949  0.083601415  0.081798387

VASP's OUTCAR for N2 gas, relaxed in r2SCAN+D4
  FREE ENERGIE OF THE ION-ELECTRON SYSTEM (eV)
  ---------------------------------------------------
  free  energy   TOTEN  =       -18.40133878 eV
  energy  without entropy=      -18.40133878  energy(sigma->0) =      -18.40133878
  Edisp (eV):   -0.00229
  in kB      -0.05949    -0.05935    -0.06455    -0.00126    -0.00199    -0.00214
  external pressure =       -0.06 kB  Pullay stress =        0.00 kB
 VOLUME and BASIS-vectors are now :
 -----------------------------------------------------------------------------
  energy-cutoff  :      600.00
  volume of cell :     1698.20
      direct lattice vectors                 reciprocal lattice vectors
    11.613060000 -0.000000000 -0.000000000     0.086109949 -0.000000000 -0.000000000
     0.000000000 11.961520000  0.000000000     0.000000000  0.083601415 -0.000000000
     0.000000000  0.000000000 12.225180000     0.000000000 -0.000000000  0.081798387
  length of vectors
    11.613060000 11.961520000 12.225180000     0.086109949  0.083601415  0.081798387

VASP's OUTCAR for N2 gas, relaxed in r2SCAN+rVV10
  FREE ENERGIE OF THE ION-ELECTRON SYSTEM (eV)
  ---------------------------------------------------
  free  energy   TOTEN  =       -17.95789464 eV
  energy  without entropy=      -17.95789464  energy(sigma->0) =      -17.95789464
  in kB      -0.06270    -0.06341    -0.06802    -0.00662    -0.00754    -0.00724
  external pressure =       -0.06 kB  Pullay stress =        0.00 kB
 VOLUME and BASIS-vectors are now :
 -----------------------------------------------------------------------------
  energy-cutoff  :      600.00
  volume of cell :     1698.20
      direct lattice vectors                 reciprocal lattice vectors
    11.613060000 -0.000000000 -0.000000000     0.086109949 -0.000000000 -0.000000000
     0.000000000 11.961520000  0.000000000     0.000000000  0.083601415 -0.000000000
     0.000000000  0.000000000 12.225180000     0.000000000 -0.000000000  0.081798387
  length of vectors
    11.613060000 11.961520000 12.225180000     0.086109949  0.083601415  0.081798387

VASP's OUTCAR for H3N gas, relaxed in r2SCAN+D3(BJ)
  FREE ENERGIE OF THE ION-ELECTRON SYSTEM (eV)
  ---------------------------------------------------
  free  energy   TOTEN  =       -20.55273383 eV
  energy  without entropy=      -20.55273383  energy(sigma->0) =      -20.55273383
 Edisp (eV)   -0.00497
  in kB      -0.09996    -0.10070    -0.10000     0.00090    -0.00082    -0.00090
  external pressure =       -0.10 kB  Pullay stress =        0.00 kB
 VOLUME and BASIS-vectors are now :
 -----------------------------------------------------------------------------
  energy-cutoff  :      600.00
  volume of cell :     2005.68
      direct lattice vectors                 reciprocal lattice vectors
    12.297650000  0.000000000  0.000000000     0.081316349 -0.000000000 -0.000000000
     0.000000000 12.620080000 -0.000000000     0.000000000  0.079238800  0.000000000
     0.000000000  0.000000000 12.923430000    -0.000000000  0.000000000  0.077378838
  length of vectors
    12.297650000 12.620080000 12.923430000     0.081316349  0.079238800  0.077378838

VASP's OUTCAR for H3N gas, relaxed in r2SCAN+D4
  FREE ENERGIE OF THE ION-ELECTRON SYSTEM (eV)
  ---------------------------------------------------
  free  energy   TOTEN  =       -20.55053752 eV
  energy  without entropy=      -20.55053752  energy(sigma->0) =      -20.55053752
  Edisp (eV):   -0.00277
  in kB      -0.10000    -0.10072    -0.10003     0.00086    -0.00078    -0.00086
  external pressure =       -0.10 kB  Pullay stress =        0.00 kB
 VOLUME and BASIS-vectors are now :
 -----------------------------------------------------------------------------
  energy-cutoff  :      600.00
  volume of cell :     2005.68
      direct lattice vectors                 reciprocal lattice vectors
    12.297650000  0.000000000  0.000000000     0.081316349 -0.000000000 -0.000000000
     0.000000000 12.620080000 -0.000000000     0.000000000  0.079238800  0.000000000
     0.000000000  0.000000000 12.923430000    -0.000000000  0.000000000  0.077378838
  length of vectors
    12.297650000 12.620080000 12.923430000     0.081316349  0.079238800  0.077378838

VASP's OUTCAR for H3N gas, relaxed in r2SCAN+rVV10
  FREE ENERGIE OF THE ION-ELECTRON SYSTEM (eV)
  ---------------------------------------------------
  free  energy   TOTEN  =       -20.19791121 eV
  energy  without entropy=      -20.19791121  energy(sigma->0) =      -20.19791121
  in kB      -0.09670    -0.09582    -0.09638    -0.00434     0.00389     0.00398
  external pressure =       -0.10 kB  Pullay stress =        0.00 kB
 VOLUME and BASIS-vectors are now :
 -----------------------------------------------------------------------------
  energy-cutoff  :      600.00
  volume of cell :     2005.68
      direct lattice vectors                 reciprocal lattice vectors
    12.297650000 -0.000000000  0.000000000     0.081316349 -0.000000000 -0.000000000
     0.000000000 12.620080000  0.000000000     0.000000000  0.079238800 -0.000000000
     0.000000000  0.000000000 12.923430000    -0.000000000 -0.000000000  0.077378838
  length of vectors
    12.297650000 12.620080000 12.923430000     0.081316349  0.079238800  0.077378838

VASP's OUTCAR for H2 gas, relaxed in r2SCAN+D3(BJ)
  FREE ENERGIE OF THE ION-ELECTRON SYSTEM (eV)
  ---------------------------------------------------
  free  energy   TOTEN  =        -6.90710176 eV
  energy  without entropy=       -6.90710176  energy(sigma->0) =       -6.90710176
 Edisp (eV)   -0.00060
  in kB      -0.06120    -0.06067    -0.05795     0.00000     0.00003     0.00007
  external pressure =       -0.06 kB  Pullay stress =        0.00 kB
 VOLUME and BASIS-vectors are now :
 -----------------------------------------------------------------------------
  energy-cutoff  :      600.00
  volume of cell :     1541.11
      direct lattice vectors                 reciprocal lattice vectors
    11.018440000  0.000000000  0.000000000     0.090756949 -0.000000000 -0.000000000
     0.000000000 11.334060000  0.000000000    -0.000000000  0.088229637 -0.000000000
     0.000000000  0.000000000 12.340380000     0.000000000 -0.000000000  0.081034782
  length of vectors
    11.018440000 11.334060000 12.340380000     0.090756949  0.088229637  0.081034782

VASP's OUTCAR for H2 gas, relaxed in r2SCAN+D4
  FREE ENERGIE OF THE ION-ELECTRON SYSTEM (eV)
  ---------------------------------------------------
  free  energy   TOTEN  =        -6.90701610 eV
  energy  without entropy=       -6.90701610  energy(sigma->0) =       -6.90701610
  Edisp (eV):   -0.00051
  in kB      -0.06120    -0.06067    -0.05812     0.00000     0.00004     0.00007
  external pressure =       -0.06 kB  Pullay stress =        0.00 kB
 VOLUME and BASIS-vectors are now :
 -----------------------------------------------------------------------------
  energy-cutoff  :      600.00
  volume of cell :     1541.11
      direct lattice vectors                 reciprocal lattice vectors
    11.018440000  0.000000000  0.000000000     0.090756949 -0.000000000 -0.000000000
     0.000000000 11.334060000  0.000000000    -0.000000000  0.088229637 -0.000000000
     0.000000000  0.000000000 12.340380000     0.000000000 -0.000000000  0.081034782
  length of vectors
    11.018440000 11.334060000 12.340380000     0.090756949  0.088229637  0.081034782

VASP's OUTCAR for H2 gas, relaxed in r2SCAN+rVV10
  FREE ENERGIE OF THE ION-ELECTRON SYSTEM (eV)
  ---------------------------------------------------
  free  energy   TOTEN  =        -6.81662067 eV
  energy  without entropy=       -6.81662067  energy(sigma->0) =       -6.81662067
  in kB      -0.06125    -0.06071    -0.05633    -0.00000    -0.00005     0.00012
  external pressure =       -0.06 kB  Pullay stress =        0.00 kB
 VOLUME and BASIS-vectors are now :
 -----------------------------------------------------------------------------
  energy-cutoff  :      600.00
  volume of cell :     1541.11
      direct lattice vectors                 reciprocal lattice vectors
    11.018440000  0.000000000 -0.000000000     0.090756949 -0.000000000 -0.000000000
     0.000000000 11.334060000  0.000000000    -0.000000000  0.088229637 -0.000000000
     0.000000000  0.000000000 12.340380000     0.000000000 -0.000000000  0.081034782
  length of vectors
    11.018440000 11.334060000 12.340380000     0.090756949  0.088229637  0.081034782

VASP's OUTCAR for Mn3SnN, relaxed in r2SCAN+D3(BJ)
  FREE ENERGIE OF THE ION-ELECTRON SYSTEM (eV)
  ---------------------------------------------------
  free  energy   TOTEN  =       -85.15919668 eV
  energy  without entropy=      -85.14331668  energy(sigma->0) =      -85.15125668
 Edisp (eV)   -0.73166
  in kB     -16.83609   -16.83609   -16.83609    -0.00000     0.00000    -0.00000
  external pressure =      -16.84 kB  Pullay stress =        0.00 kB
 VOLUME and BASIS-vectors are now :
 -----------------------------------------------------------------------------
  energy-cutoff  :      600.00
  volume of cell :       68.42
      direct lattice vectors                 reciprocal lattice vectors
     4.089955488 -0.000000000  0.000000000     0.244501438  0.000000000  0.000000000
     0.000000000  4.089955488  0.000000000     0.000000000  0.244501438 -0.000000000
     0.000000000  0.000000000  4.089955488    -0.000000000  0.000000000  0.244501438
  length of vectors
     4.089955488  4.089955488  4.089955488     0.244501438  0.244501438  0.244501438

VASP's OUTCAR for Mn3SnN, relaxed in r2SCAN+D4
  FREE ENERGIE OF THE ION-ELECTRON SYSTEM (eV)
  ---------------------------------------------------
  free  energy   TOTEN  =       -85.03925623 eV
  energy  without entropy=      -85.02336395  energy(sigma->0) =      -85.03131009
  Edisp (eV):   -0.60937
  in kB     -17.07180   -17.07180   -17.07180    -0.00000    -0.00000     0.00000
  external pressure =      -17.07 kB  Pullay stress =        0.00 kB
 VOLUME and BASIS-vectors are now :
 -----------------------------------------------------------------------------
  energy-cutoff  :      600.00
  volume of cell :       68.71
      direct lattice vectors                 reciprocal lattice vectors
     4.095798244 -0.000000000  0.000000000     0.244152651  0.000000000  0.000000000
     0.000000000  4.095798244  0.000000000     0.000000000  0.244152651 -0.000000000
     0.000000000  0.000000000  4.095798244    -0.000000000  0.000000000  0.244152651
  length of vectors
     4.095798244  4.095798244  4.095798244     0.244152651  0.244152651  0.244152651

VASP's OUTCAR for Mn3SnN, relaxed in r2SCAN+rVV10
  FREE ENERGIE OF THE ION-ELECTRON SYSTEM (eV)
  ---------------------------------------------------
  free  energy   TOTEN  =       -82.79135254 eV
  energy  without entropy=      -82.77544726  energy(sigma->0) =      -82.78339990
  in kB     -17.17357   -17.17357   -17.17357    -0.00000    -0.00000     0.00000
  external pressure =      -17.17 kB  Pullay stress =        0.00 kB
 VOLUME and BASIS-vectors are now :
 -----------------------------------------------------------------------------
  energy-cutoff  :      600.00
  volume of cell :       68.58
      direct lattice vectors                 reciprocal lattice vectors
     4.093192961 -0.000000000  0.000000000     0.244308052  0.000000000  0.000000000
     0.000000000  4.093192961  0.000000000     0.000000000  0.244308052 -0.000000000
     0.000000000  0.000000000  4.093192961    -0.000000000  0.000000000  0.244308052
  length of vectors
     4.093192961  4.093192961  4.093192961     0.244308052  0.244308052  0.244308052

VASP's OUTCAR for MnSn2, relaxed in r2SCAN+D3(BJ)
  FREE ENERGIE OF THE ION-ELECTRON SYSTEM (eV)
  ---------------------------------------------------
  free  energy   TOTEN  =      -132.79490152 eV
  energy  without entropy=     -132.77546076  energy(sigma->0) =     -132.78518114
 Edisp (eV)   -1.11213
  in kB      -6.45872    -6.45872    -6.71027     0.00000    -0.00000    -0.00000
  external pressure =       -6.54 kB  Pullay stress =        0.00 kB
 VOLUME and BASIS-vectors are now :
 -----------------------------------------------------------------------------
  energy-cutoff  :      600.00
  volume of cell :      122.68
      direct lattice vectors                 reciprocal lattice vectors
     0.000000000  0.000000000 -5.435595917    -0.148843399 -0.000000000 -0.183972469
     3.359235304 -3.359235304 -2.717797959     0.148843399 -0.148843399 -0.000000000
    -3.359235304 -3.359235304  2.717797959    -0.148843399 -0.148843399 -0.000000000
  length of vectors
     5.435595917  5.473148034  5.473148034     0.236643670  0.210496353  0.210496353

VASP's OUTCAR for MnSn2, relaxed in r2SCAN+D4
  FREE ENERGIE OF THE ION-ELECTRON SYSTEM (eV)
  ---------------------------------------------------
  free  energy   TOTEN  =      -132.53010498 eV
  energy  without entropy=     -132.50992294  energy(sigma->0) =     -132.52001396
  Edisp (eV):   -0.83593
  in kB      -6.64007    -6.64007    -5.98197     0.00000    -0.00000    -0.00000
  external pressure =       -6.42 kB  Pullay stress =        0.00 kB
 VOLUME and BASIS-vectors are now :
 -----------------------------------------------------------------------------
  energy-cutoff  :      600.00
  volume of cell :      124.10
      direct lattice vectors                 reciprocal lattice vectors
     0.000000000  0.000000000 -5.467434376    -0.148419776 -0.000000000 -0.182901144
     3.368823309 -3.368823309 -2.733717188     0.148419776 -0.148419776 -0.000000000
    -3.368823309 -3.368823309  2.733717188    -0.148419776 -0.148419776 -0.000000000
  length of vectors
     5.467434376  5.492827199  5.492827199     0.235544599  0.209897260  0.209897260

VASP's OUTCAR for MnSn2, relaxed in r2SCAN+rVV10
  FREE ENERGIE OF THE ION-ELECTRON SYSTEM (eV)
  ---------------------------------------------------
  free  energy   TOTEN  =      -129.39482562 eV
  energy  without entropy=     -129.37505696  energy(sigma->0) =     -129.38494129
  in kB      -6.73406    -6.73406    -6.36206     0.00000     0.00000     0.00000
  external pressure =       -6.61 kB  Pullay stress =        0.00 kB
 VOLUME and BASIS-vectors are now :
 -----------------------------------------------------------------------------
  energy-cutoff  :      600.00
  volume of cell :      123.82
      direct lattice vectors                 reciprocal lattice vectors
    -0.000000000 -0.000000000 -5.460770002    -0.148495504 -0.000000000 -0.183124358
     3.367105299 -3.367105299 -2.730385001     0.148495504 -0.148495504  0.000000000
    -3.367105299 -3.367105299  2.730385001    -0.148495504 -0.148495504  0.000000000
  length of vectors
     5.460770002  5.489061709  5.489061709     0.235765658  0.210004356  0.210004356
